# A search for the easiest hydrolysis for S2: Pd2SCl6

Its self-consistent runs, the preliminary ones and those for corrections included. Energies and band edges depend on the cutoff and k-points, and different programs and functionals share no zero
| Program | Functional | Cutoff (eV) | Cell | Å³/atom | k-points | Energy (eV) | Pressure (GPa) | Largest force (eV/Å) |
| --- | --- | --- | --- | --- | --- | --- | --- | --- |
| VASP | r2scan+rvv10 (spin) | 500 | Pd4Cl12 | 22.965 | 8 | −163.39040 |  | 0.1350 |
| VASP | r2scan+rvv10 | 600 | Pd4Cl12 | 22.005 | 8 | −163.50914 | 0.008 | 0.0226 |
| VASP | r2scan+rvv10 | 600 | Pd4Cl12 | 22.005 | 34 | −163.50236 | 0.116 | 0.0258 |
| VASP | r2scan+rvv10 | 600 | Pd4Cl12 | 22.005 | 22 | −163.50600 | 0.112 | 0.0243 |
| VASP | r2scan+rvv10 (spin) | 500 | S8Cl8 | 29.700 | 7 | −112.47237 |  | 0.0661 |
| VASP | r2scan+rvv10 | 600 | S8Cl8 | 26.395 | 6 | −112.66416 | 0.005 | 0.0135 |
| VASP | r2scan+rvv10 | 600 | S8Cl8 | 26.395 | 20 | −112.66471 | 0.078 | 0.0139 |
| VASP | r2scan+rvv10 (spin) | 500 | Pd2S2Cl2 | 23.618 | 26 | −72.41233 |  | 0.1778 |
| VASP | r2scan+rvv10 | 600 | Pd2S2Cl2 | 20.806 | 26 | −72.57368 | −0.013 | 0.0114 |
| VASP | r2scan+rvv10 | 600 | Pd2S2Cl2 | 20.764 | 26 | −72.57364 | 0.024 | 0.0024 |
| VASP | r2scan+rvv10 | 600 | Pd2S2Cl2 | 20.764 | 100 | −72.57610 | 0.114 | 0.0068 |
| VASP | r2scan+rvv10 | 600 | Pd2S2Cl2 | 20.764 | 91 | −72.57614 | 0.126 | 0.0068 |
| VASP | r2scan+rvv10 | 600 | O1H2 | 650.000 | 1 | −15.06425 | −0.002 | 0.0013 |
| VASP | r2scan+rvv10 | 600 | O1H2 | 650.000 | 1 | −15.06427 | −0.002 | 0.0012 |
| VASP | r2scan+rvv10 | 600 | S1H2 | 650.000 | 1 | −14.82476 | −0.001 | 0.0001 |
| VASP | r2scan+rvv10 | 600 | S1H2 | 650.000 | 1 | −14.82476 | −0.001 | 0.0002 |
| VASP | r2scan+rvv10 (spin) | 500 | H2Cl2 | 20.032 | 18 | −20.77009 |  | 0.0315 |
| VASP | r2scan+rvv10 | 600 | H2Cl2 | 17.994 | 12 | −20.79738 | 0.004 | 0.0020 |
| VASP | r2scan+rvv10 | 600 | H2Cl2 | 17.994 | 62 | −20.79758 | 0.026 | 0.0016 |
| VASP | r2scan+rvv10 (spin) | 500 | Cl1H3S1 | 15.559 | 13 | −25.57092 |  | 0.1057 |
| VASP | r2scan+rvv10 | 600 | Cl1H3S1 | 13.205 | 10 | −25.64553 | 0.107 | 0.0406 |
| VASP | r2scan+rvv10 | 600 | Cl1H3S1 | 13.261 | 10 | −25.64564 | −0.007 | 0.0048 |
| VASP | r2scan+rvv10 | 600 | Cl1H3S1 | 13.261 | 50 | −25.64615 | −0.027 | 0.0032 |
| VASP | r2scan+rvv10 (spin) | 500 | O4S4Cl8 | 28.822 | 6 | −110.94117 |  | 0.1749 |
| VASP | r2scan+rvv10 | 600 | O4S4Cl8 | 22.857 | 5 | −111.39359 | −0.051 | 0.0427 |
| VASP | r2scan+rvv10 | 600 | O4S4Cl8 | 22.826 | 6 | −111.38466 | 0.002 | 0.0148 |
| VASP | r2scan+rvv10 | 600 | O4S4Cl8 | 22.826 | 22 | −111.38472 | 0.063 | 0.0146 |
| VASP | r2scan+rvv10 (spin) | 500 | H8S4O16 | 10.618 | 10 | −184.97338 |  | 0.1822 |
| VASP | r2scan+rvv10 | 600 | H8S4O16 | 9.801 | 6 | −185.19889 | 0.029 | 0.0086 |
| VASP | r2scan+rvv10 | 600 | H8S4O16 | 9.801 | 28 | −185.19879 | −0.092 | 0.0086 |
